# The study of self-trapping for F1-1: BaSr2Br3Cl3

Its other runs
| Program | Run | Functional | Cutoff or basis | Atoms | k-mesh | Energy (eV) | Levels round the gap (eV) |
| --- | --- | --- | --- | --- | --- | --- | --- |
| VASP | supercell | pbesol | 300 eV | 72 | one point | −308.97072 | 0.671 0.777 5.478 5.905 |
| VASP | supercell | r2scan+rvv10 | 330 eV | 72 | one point | −1094.45209 | 0.403 0.520 5.828 6.353 |
| VASP | neutral supercell distorted for a carrier | pbesol | 300 eV | 72 | one point | −307.78231 | 1.308 2.437 5.443 5.863 |
| VASP | neutral supercell distorted for a carrier | pbesol | 300 eV | 72 | one point | −307.82234 | 1.216 2.326 5.453 5.857 |
| VASP | neutral supercell distorted for a carrier | pbesol | 300 eV | 72 | one point | −307.85925 | 1.215 2.481 5.451 5.873 |
| VASP | neutral supercell distorted for a carrier | pbesol | 300 eV | 72 | one point | −307.81120 | 1.131 2.202 5.436 5.868 |
| VASP | neutral supercell distorted for a carrier | pbesol | 300 eV | 72 | one point | −307.67918 | 1.062 2.260 5.443 5.861 |
| VASP | neutral supercell distorted for a carrier | pbesol | 300 eV | 72 | one point | −307.73377 | 1.055 2.176 5.442 5.857 |
| VASP | neutral supercell distorted for a carrier | pbesol | 300 eV | 72 | one point | −307.88353 | 1.203 2.497 5.444 5.869 |
| VASP | neutral supercell distorted for a carrier | r2scan+rvv10 | 330 eV | 72 | one point | −1093.31862 | 0.975 2.227 5.792 6.279 |
| VASP | neutral supercell distorted for a carrier | r2scan+rvv10 | 330 eV | 72 | one point | −1093.34109 | 1.086 2.071 5.790 6.285 |
| VASP | supercell | pbesol | 300 eV | 72 | one point | −308.97066 | 0.671 0.778 5.477 5.906 |
| VASP | supercell | pbesol | 300 eV | 72 | one point | −308.96991 | 0.671 0.779 5.477 5.905 |
